# Phonons of RbTaO3 in DFT: KRbTa3AuO9

Calculated with VASP (r²SCAN+rVV10) and phonopy.

## The displacements

| Run | Atom | Displacement (Å) | Energy above the undisplaced cell (meV) | Restoring force over displacement (eV/Å²) | Electronic steps |
| --- | --- | --- | --- | --- | --- |
| 1 | O 1 | 0.0013 −0.0145 −0.0137 | 2.67 | 13.364 | 10 |
| 2 | O 1 | 0.0148 0.0000 0.0135 | 2.14 | 9.757 | 11 |
| 3 | O 9 | 0.0013 −0.0145 −0.0137 | 4.18 | 21.935 | 12 |
| 4 | O 9 | 0.0013 0.0145 −0.0137 | 1.10 | 5.280 | 10 |
| 5 | O 9 | 0.0148 0.0000 0.0135 | 1.08 | 5.508 | 10 |
| 6 | O 25 | 0.0013 −0.0145 −0.0137 | 3.45 | 17.354 | 10 |
| 7 | O 25 | 0.0148 0.0000 0.0135 | 5.27 | 26.595 | 11 |
| 8 | O 33 | 0.0013 −0.0145 −0.0137 | 3.47 | 16.839 | 10 |
| 9 | O 33 | 0.0013 0.0145 −0.0137 | 2.48 | 12.557 | 10 |
| 10 | O 33 | 0.0148 0.0000 0.0135 | 3.66 | 18.266 | 10 |
| 11 | Rb 49 | 0.0013 −0.0145 −0.0137 | 0.74 | 3.997 | 10 |
| 12 | Rb 49 | 0.0148 0.0000 0.0135 | 0.56 | 2.625 | 12 |
| 13 | Rb 57 | 0.0013 −0.0145 −0.0137 | 0.63 | 2.899 | 10 |
| 14 | Rb 57 | 0.0148 0.0000 0.0135 | 0.22 | 1.117 | 10 |
| 15 | Ta 65 | 0.0013 −0.0145 −0.0137 | 6.30 | 32.834 | 11 |
| 16 | Ta 65 | 0.0148 0.0000 0.0135 | 6.39 | 32.004 | 12 |
| 17 | Ta 73 | 0.0013 −0.0145 −0.0137 | 7.29 | 36.325 | 10 |
| 18 | Ta 73 | 0.0148 0.0000 0.0135 | 8.58 | 43.139 | 11 |
| 19 | O 1 | −0.0013 0.0145 0.0137 | 2.79 | 13.941 | 12 |
| 20 | O 1 | −0.0148 −0.0000 −0.0135 | 1.68 | 9.366 | 11 |
| 21 | O 9 | −0.0013 0.0145 0.0137 | 4.69 | 22.420 | 10 |
| 22 | O 9 | −0.0013 −0.0145 0.0137 | 1.02 | 5.358 | 10 |
| 23 | O 9 | −0.0148 −0.0000 −0.0135 | 1.12 | 5.476 | 10 |
| 24 | O 25 | −0.0013 0.0145 0.0137 | 3.38 | 16.822 | 10 |
| 25 | O 25 | −0.0148 −0.0000 −0.0135 | 5.77 | 28.629 | 11 |
| 26 | O 33 | −0.0013 0.0145 0.0137 | 3.20 | 16.473 | 10 |
| 27 | O 33 | −0.0013 −0.0145 0.0137 | 2.50 | 12.338 | 10 |
| 28 | O 33 | −0.0148 −0.0000 −0.0135 | 3.90 | 19.549 | 10 |
| 29 | Rb 49 | −0.0013 0.0145 0.0137 | 0.84 | 3.943 | 10 |
| 30 | Rb 49 | −0.0148 −0.0000 −0.0135 | 0.51 | 2.721 | 11 |
| 31 | Rb 57 | −0.0013 0.0145 0.0137 | 0.53 | 2.912 | 10 |
| 32 | Ta 65 | −0.0013 0.0145 0.0137 | 6.96 | 33.524 | 11 |
| 33 | Ta 73 | −0.0013 0.0145 0.0137 | 7.13 | 35.793 | 11 |
| 34 | Ta 73 | −0.0148 −0.0000 −0.0135 | 9.07 | 45.165 | 11 |
| 35 | Rb 57 | −0.0148 −0.0000 −0.0135 | 0.22 | 1.119 | 10 |
| 36 | Ta 65 | −0.0148 −0.0000 −0.0135 | 6.39 | 32.007 | 10 |

## The run that the report quotes

```
DAV:   5    -0.157334866796E+04    0.57532E-01   -0.23028E-01  8248   0.214E+00    0.981E-01
DAV:   6    -0.157335085970E+04   -0.21917E-02   -0.33848E-02  7912   0.423E-01    0.909E-01
DAV:   7    -0.157335077317E+04    0.86531E-04   -0.18268E-03  7632   0.171E-01    0.535E-01
DAV:   8    -0.157335068673E+04    0.86433E-04   -0.12519E-03  7800   0.121E-01    0.259E-01
DAV:   9    -0.157335067021E+04    0.16518E-04   -0.18583E-04  6888   0.541E-02    0.944E-02
DAV:  10    -0.157335067002E+04    0.19663E-06   -0.25945E-05  6176   0.136E-02    0.922E-02
DAV:  11    -0.157335066818E+04    0.18345E-05   -0.19851E-06  3424   0.615E-03
   1 F= -.15733507E+04 E0= -.15733507E+04  d E =-.999128E-23
```

```
  FREE ENERGIE OF THE ION-ELECTRON SYSTEM (eV)
  ---------------------------------------------------
  free  energy   TOTEN  =     -1573.35066818 eV

  energy  without entropy=    -1573.35066818  energy(sigma->0) =    -1573.35066818
 POSITION                                       TOTAL-FORCE (eV/Angst)
 -----------------------------------------------------------------------------------
      1.98189      0.00000     -8.49791        -0.006480     -0.000000     -0.005392
      6.01309      4.25050     -0.42462        -0.015074      0.007785     -0.004251
      6.01309     -4.25050     -0.42462        -0.015074     -0.007785     -0.004251
      1.21924      0.00000     -0.42111         0.017745     -0.000000      0.003777
      8.36844     -0.00000      0.41408         0.008246     -0.000000      0.007090
      4.33724     -4.25050     -7.65921         0.017937      0.011656      0.002549
      4.33724      4.25050     -7.65921         0.017937     -0.011656      0.002549
      9.13109     -0.00000     -7.66272         0.050144      0.000000      0.018557
      6.72163      1.36025     -8.91399        -0.013469     -0.017049     -0.057563
      1.92778      5.61075     -8.91047         0.033210     -0.037013     -0.021501
      1.92778     -2.89026     -8.91047         0.008142     -0.003685     -0.005231
      5.95898      1.36025     -0.83718         0.006854     -0.007743     -0.003297
      3.62870      1.36025      0.83015         0.003871     -0.002848      0.004984
      8.42255     -2.89026      0.82664        -0.007167     -0.002790      0.005871
      8.42255      5.61075      0.82664        -0.025331     -0.040140      0.023629
      4.39135      1.36025     -7.24665         0.001124     -0.004815     -0.002234
      3.62870     -1.36025      0.83015         0.003871      0.002848      0.004984
      8.42255     -5.61075      0.82664        -0.025331      0.040140      0.023629
      8.42255      2.89026      0.82664        -0.007167      0.002790      0.005871
      4.39135     -1.36025     -7.24665         0.001124      0.004815     -0.002234
      6.72163     -1.36025     -8.91399        -0.013469      0.017049     -0.057563
      1.92778      2.89026     -8.91047         0.008142      0.003685     -0.005231
      1.92778     -5.61075     -8.91047         0.033210      0.037013     -0.021501
      5.95898     -1.36025     -0.83718         0.006854      0.007743     -0.003297
      4.40529      0.00000    -12.82511         0.024788      0.000000      0.027483
      8.43649      4.25050     -4.75182         0.003210      0.002742      0.002443
      8.43649     -4.25050     -4.75182         0.003210     -0.002742      0.002443
      3.64264     -0.00000     -4.74830         0.006756     -0.000000     -0.002856
      5.94504      0.00000      4.74128        -0.199001     -0.000000     -0.523642
      1.91384     -4.25050     -3.33201        -0.003464     -0.001766     -0.001820
      1.91384      4.25050     -3.33201        -0.003464      0.001766     -0.001820
      6.70769     -0.00000     -3.33553        -0.007335     -0.000000      0.001674
      5.78672     -2.82528      1.71424        -0.005513      0.011220      0.009439
      1.75552     -7.07579     -6.35905         0.021930      0.001652      0.022053
      1.75552      1.42522     -6.35905         0.003138      0.001452      0.003501
      6.54936     -2.82528     -6.36257        -0.010611      0.007881     -0.004131
      4.56361     -2.82528     -9.79807         0.012968      0.016189     -0.004716
      8.59481      1.42522     -1.72478         0.000508      0.002533     -0.001910
      8.59481     -7.07579     -1.72478        -0.097238     -0.070366     -0.031498
      3.80097     -2.82528     -1.72127         0.005760      0.002719     -0.002401
      4.56361      2.82528     -9.79807         0.012968     -0.016189     -0.004716
      8.59481      7.07579     -1.72478        -0.097238      0.070366     -0.031498
      8.59481     -1.42522     -1.72478         0.000508     -0.002533     -0.001910
      3.80097      2.82528     -1.72127         0.005760     -0.002719     -0.002401
      5.78672      2.82528      1.71424        -0.005513     -0.011220      0.009439
      1.75552     -1.42522     -6.35905         0.003138     -0.001452      0.003501
      1.75552      7.07579     -6.35905         0.021930     -0.001652      0.022053
      6.54936      2.82528     -6.36257        -0.010611     -0.007881     -0.004131
      6.16511      0.00000      1.93173         0.003929     -0.000000     -0.021891
      2.13391     -4.25050     -6.14156        -0.000579     -0.002293     -0.005496
      2.13391      4.25050     -6.14156        -0.000579      0.002293     -0.005496
      6.92775     -0.00000     -6.14507         0.016802      0.000000     -0.012838
      4.18522      0.00000    -10.01556        -0.024872     -0.000000      0.007381
      8.21642      4.25050     -1.94227         0.001839      0.002831      0.006194
      8.21642     -4.25050     -1.94227         0.001839     -0.002831      0.006194
      3.42258      0.00000     -1.93876        -0.006503     -0.000000      0.005899
      5.17517      6.22386     -4.04192        -0.011999     -0.014153     -0.010937
      1.14397      1.97336    -12.11520        -0.000869      0.001571     -0.004098
      0.38132      1.97336     -4.03840         0.003978      0.004472      0.006037
      5.17517     -2.27715     -4.04192         0.000303      0.004198      0.000535
      5.17517     -6.22386     -4.04192        -0.011999      0.014153     -0.010937
      0.38132     -1.97336     -4.03840         0.003978     -0.004472      0.006037
      1.14397     -1.97336    -12.11520        -0.000869     -0.001571     -0.004098
      5.17517      2.27715     -4.04192         0.000303     -0.004198      0.000535
      4.79384     -2.64098     -0.00351        -0.006864     -0.012578     -0.005778
      0.76264     -6.89149     -8.07680        -0.098551     -0.128051     -0.044714
      0.76264      1.60952     -8.07680        -0.002171     -0.011831     -0.002584
      5.55649     -2.64098     -8.08032        -0.024331     -0.060649      0.029028
      4.79384      2.64098     -0.00351        -0.006864      0.012578     -0.005778
      0.76264     -1.60952     -8.07680        -0.002171      0.011831     -0.002584
      0.76264      6.89149     -8.07680        -0.098551      0.128051     -0.044714
      5.55649      2.64098     -8.08032        -0.024331      0.060649      0.029028
      7.98188      0.00000     -9.68775         0.570528      0.000000      0.722679
      3.20280      4.25050     -9.67074        -0.020313      0.023300      0.007935
      3.20280     -4.25050     -9.67074        -0.020313     -0.023300      0.007935
      7.23400     -0.00000     -1.59745         0.007155     -0.000000     -0.002221
      2.35369      0.00000      1.59043        -0.053516     -0.000000     -0.029918
      7.14753     -4.25050      1.58691         0.023110     -0.019809     -0.010654
      7.14753      4.25050      1.58691         0.023110      0.019809     -0.010654
      3.11633      0.00000     -6.48638        -0.017060     -0.000000      0.005451
 -----------------------------------------------------------------------------------
    total drift:                                0.000191      0.000000      0.000379
```

## Frequencies at the wave vectors that the supercell holds, in THz

(0.500, 0.500, 0.000): 0.65i 0.56i 1.78 1.88 1.97 2.11 2.38 2.52 2.64 2.65 2.88 2.88 3.00 3.11 3.37 3.57 3.68 3.94 4.42 4.72 4.83 5.11 5.26 5.35 5.63 6.20 6.47 6.61 6.82 7.21 7.51 7.62 7.86 8.57 8.60 8.77 9.11 9.90 10.04 11.08 12.23 12.28 13.47 14.18 14.69 15.36 16.46 16.90 17.24 17.33 17.65 17.95 18.09 18.91 22.24 22.49 24.05 24.69 26.14 27.51

(0.000, 0.500, 0.500): 0.82 0.96 1.58 1.73 1.89 2.09 2.23 2.24 2.67 2.78 2.84 2.97 3.05 3.24 3.39 3.61 3.66 4.24 4.38 4.56 5.11 5.26 5.40 5.46 5.89 5.98 6.45 6.94 7.13 7.20 7.65 7.93 8.29 8.46 8.57 8.94 9.50 9.71 10.09 11.10 11.43 12.12 13.34 13.92 14.96 15.21 16.22 16.33 17.20 17.50 17.58 17.91 18.06 18.76 20.49 23.38 24.27 25.26 26.49 26.72

Further known sources of error: the phonons' missing dipole–dipole term.
